# A pull to the peak of the stress for F1-1: Ba12Mg7Be2As6Cl24

Its self-consistent runs, the preliminary ones and those for corrections included. Energies and band edges depend on the cutoff and k-points, and different programs and functionals share no zero. A gap that is reported also takes in k-points off these meshes
| Program | Functional | Cutoff (eV) | Cell | Å³/atom | k-points | Energy (eV) | Band edges on its mesh (eV) | Pressure (GPa) | Largest force (eV/Å) |
| --- | --- | --- | --- | --- | --- | --- | --- | --- | --- |
| Our DFT code | r2scan+rvv10 | 500 | Ba12Mg7Be2As6Cl24 | 28.422 | 6 | −140497.12495 | 5.6303 7.7082 | 0.000 | 0.0018 |
| Our DFT code | r2scan+rvv10 | 500 | Ba12Mg7Be2As6Cl24 | 28.422 | 18 | −140497.12853 | 5.6301 7.7079 | 0.001 | 0.0043 |
| Our DFT code | r2scan+rvv10 | 500 | Ba12Mg7Be2As6Cl24 | 28.546 | 7 | −140497.10992 | 5.6091 7.7122 | −0.114 | 0.0007 |
| Our DFT code | r2scan+rvv10 | 500 | Ba12Mg7Be2As6Cl24 | 28.832 | 7 | −140497.08833 | 5.5043 7.6435 | −0.432 | 0.0009 |
| Our DFT code | r2scan+rvv10 | 500 | Ba12Mg7Be2As6Cl24 | 28.832 | 7 | −140497.09099 | 5.5274 7.6510 | −0.396 | 0.0018 |
| Our DFT code | r2scan+rvv10 | 500 | Ba12Mg7Be2As6Cl24 | 28.545 | 7 | −140497.09787 | 5.5793 7.7122 | −0.152 | 0.0005 |
| Our DFT code | r2scan+rvv10 | 500 | Ba12Mg7Be2As6Cl24 | 28.545 | 7 | −140497.09798 | 5.6116 7.7200 | −0.116 | 0.0008 |
| Our DFT code | r2scan+rvv10 | 500 | Ba12Mg7Be2As6Cl24 | 28.545 | 7 | −140497.09744 | 5.6354 7.6874 | −0.115 | 0.0008 |
| Our DFT code | r2scan+rvv10 | 500 | Ba12Mg7Be2As6Cl24 | 28.563 | 7 | −140497.11012 | 5.6020 7.7074 | −0.136 | 0.0014 |
| Our DFT code | r2scan+rvv10 | 500 | Ba12Mg7Be2As6Cl24 | 28.970 | 7 | −140496.84583 | 5.5157 7.5706 | −0.513 | 0.0019 |
| Our DFT code | r2scan+rvv10 | 500 | Ba12Mg7Be2As6Cl24 | 28.975 | 7 | −140496.84596 | 5.5121 7.5717 | −0.517 | 0.0018 |
| Our DFT code | r2scan+rvv10 | 500 | Ba12Mg7Be2As6Cl24 | 29.490 | 7 | −140496.05517 | 5.3990 7.4035 | −0.952 | 0.0008 |
| Our DFT code | r2scan+rvv10 | 500 | Ba12Mg7Be2As6Cl24 | 29.512 | 7 | −140496.05558 | 5.3904 7.4001 | −0.972 | 0.0004 |
| Our DFT code | r2scan+rvv10 | 500 | Ba12Mg7Be2As6Cl24 | 30.012 | 7 | −140494.84911 | 5.2720 7.2187 | −1.306 | 0.0002 |
| Our DFT code | r2scan+rvv10 | 500 | Ba12Mg7Be2As6Cl24 | 30.054 | 7 | −140494.86063 | 5.2624 7.1920 | −1.313 | 0.0008 |
| Our DFT code | r2scan+rvv10 | 500 | Ba12Mg7Be2As6Cl24 | 30.261 | 7 | −140494.84117 | 5.2072 7.1426 | −1.461 | 0.0016 |
| Our DFT code | r2scan+rvv10 | 500 | Ba12Mg7Be2As6Cl24 | 30.102 | 7 | −140494.86258 | 5.2478 7.1796 | −1.349 | 0.0019 |
| Our DFT code | r2scan+rvv10 | 500 | Ba12Mg7Be2As6Cl24 | 30.659 | 7 | −140493.34257 | 5.0557 6.9745 | −1.594 | 0.0088 |
| Our DFT code | r2scan+rvv10 | 500 | Ba12Mg7Be2As6Cl24 | 30.623 | 7 | −140493.35106 | 5.0696 6.9877 | −1.567 | 0.0035 |
| Our DFT code | r2scan+rvv10 | 500 | Ba12Mg7Be2As6Cl24 | 30.630 | 7 | −140493.35179 | 5.0640 6.9788 | −1.566 | 0.0065 |
| Our DFT code | r2scan+rvv10 | 500 | Ba12Mg7Be2As6Cl24 | 31.124 | 7 | −140492.60115 | 4.8351 6.7597 | −1.334 | 0.0047 |
| Our DFT code | r2scan+rvv10 | 500 | Ba12Mg7Be2As6Cl24 | 30.736 | 7 | −140492.76421 | 4.9961 6.8552 | −1.106 | 0.0059 |
| Our DFT code | r2scan+rvv10 | 500 | Ba12Mg7Be2As6Cl24 | 30.514 | 7 | −140493.04932 | 5.1348 6.9628 | −1.227 | 0.0070 |
| Our DFT code | r2scan+rvv10 | 500 | Ba12Mg7Be2As6Cl24 | 29.635 | 7 | −140493.34614 | 5.3988 7.4415 | −0.802 | 0.0011 |
| Our DFT code | r2scan+rvv10 | 500 | Ba12Mg7Be2As6Cl24 | 29.017 | 7 | −140493.54511 | 5.6561 7.6944 | −0.264 | 0.0066 |
| Our DFT code | r2scan+rvv10 | 500 | Ba12Mg7Be2As6Cl24 | 29.091 | 7 | −140493.84655 | 5.5325 7.6066 | −0.324 | 0.0040 |
| Our DFT code | r2scan+rvv10 | 500 | Ba12Mg7Be2As6Cl24 | 29.103 | 7 | −140494.06070 | 5.5540 7.6937 | −0.520 | 0.0099 |
| Our DFT code | r2scan+rvv10 | 500 | Ba12Mg7Be2As6Cl24 | 29.087 | 7 | −140494.16339 | 5.5267 7.7124 | −0.499 | 0.0056 |
| Our DFT code | r2scan+rvv10 | 500 | Ba12Mg7Be2As6Cl24 | 28.918 | 7 | −140494.23077 | 5.5331 7.7623 | −0.288 | 0.0051 |
| Our DFT code | r2scan+rvv10 | 500 | Ba12Mg7Be2As6Cl24 | 28.808 | 7 | −140494.23209 | 5.5463 7.7950 | −0.192 | 0.0032 |
| Our DFT code | r2scan+rvv10 | 500 | Ba12Mg7Be2As6Cl24 | 28.839 | 7 | −140494.24077 | 5.5566 7.7975 | −0.234 | 0.0098 |
| Our DFT code | r2scan+rvv10 | 500 | Ba12Mg7Be2As6Cl24 | 28.819 | 7 | −140494.24206 | 5.5618 7.7997 | −0.222 | 0.0027 |
| Our DFT code | r2scan+rvv10 | 500 | Ba12Mg7Be2As6Cl24 | 28.795 | 7 | −140494.24262 | 5.5726 7.8054 | −0.210 | 0.0044 |
| Our DFT code | r2scan+rvv10 | 500 | Ba12Mg7Be2As6Cl24 | 30.371 | 7 | −140494.13244 | 5.1632 7.0763 | −1.500 | 0.0122 |
| Our DFT code | r2scan+rvv10 | 500 | Ba12Mg7Be2As6Cl24 | 30.881 | 7 | −140492.55265 | 4.9944 6.8411 | −1.589 | 0.0047 |
| Our DFT code | r2scan+rvv10 | 500 | Ba12Mg7Be2As6Cl24 | 31.004 | 7 | −140493.12485 | 4.8608 6.7517 | −1.749 | 0.0048 |
| Our DFT code | r2scan+rvv10 | 500 | Ba12Mg7Be2As6Cl24 | 29.757 | 7 | −140494.21946 | 5.3657 7.6232 | −0.915 | 0.0074 |
| Our DFT code | r2scan+rvv10 | 500 | Ba12Mg7Be2As6Cl24 | 28.269 | 7 | −140494.46726 | 5.9173 8.1863 | 0.452 | 0.0065 |
| Our DFT code | r2scan+rvv10 | 500 | Ba12Mg7Be2As6Cl24 | 28.621 | 7 | −140494.58473 | 5.8645 8.1302 | 0.087 | 0.0099 |
| Our DFT code | r2scan+rvv10 | 500 | Ba12Mg7Be2As6Cl24 | 28.746 | 7 | −140494.62984 | 5.8049 8.1156 | −0.057 | 0.0121 |
| Our DFT code | r2scan+rvv10 | 500 | Ba12Mg7Be2As6Cl24 | 28.698 | 7 | −140494.67109 | 5.8096 8.1412 | −0.038 | 0.0079 |
| Our DFT code | r2scan+rvv10 | 500 | Ba12Mg7Be2As6Cl24 | 28.638 | 7 | −140494.68752 | 5.8197 8.1790 | −0.010 | 0.0091 |
| Our DFT code | r2scan+rvv10 | 500 | Ba12Mg7Be2As6Cl24 | 28.634 | 7 | −140494.68772 | 5.8214 8.1810 | −0.007 | 0.0074 |
